# A search for the whole electrode reaction for S1: Tb2H5Cl

Its self-consistent runs, the preliminary ones and those for corrections included. Energies and band edges depend on the cutoff and k-points, and different programs and functionals share no zero
| Program | Functional | Cutoff (eV) | Cell | Å³/atom | k-points | Energy (eV) | Pressure (GPa) | Largest force (eV/Å) |
| --- | --- | --- | --- | --- | --- | --- | --- | --- |
| VASP | r2scan+rvv10 (spin, 4f in the core) | 500 | Tb6H18 | 9.695 | 7 | −265.04803 |  | 0.0248 |
| VASP | r2scan+rvv10 (4f in the core) | 600 | Tb6H18 | 9.596 | 12 | −265.12017 | −0.007 | 0.0035 |
| VASP | r2scan+rvv10 (4f in the core) | 600 | Tb6H18 | 9.596 | 31 | −265.12179 | −0.072 | 0.0172 |
| VASP | r2scan+rvv10 (spin, 4f in the core) | 500 | Tb2H4Cl2 | 15.242 | 8 | −98.62972 |  | 0.0739 |
| VASP | r2scan+rvv10 (4f in the core) | 600 | Tb2H4Cl2 | 14.516 | 8 | −98.67443 | 0.028 | 0.0052 |
| VASP | r2scan+rvv10 (4f in the core) | 600 | Tb2H4Cl2 | 14.516 | 21 | −98.67525 | −0.011 | 0.0063 |
| VASP | r2scan+rvv10 (spin) | 500 | Li1Cl1 | 16.998 | 10 | −14.03082 |  | 0.0000 |
| VASP | r2scan+rvv10 | 600 | Li1Cl1 | 16.451 | 10 | −14.03993 | −0.006 | 0.0000 |
| VASP | r2scan+rvv10 | 600 | Li1Cl1 | 16.451 | 35 | −14.04104 | 0.012 | 0.0000 |
| VASP | r2scan+rvv10 (spin) | 500 | Li1H1 | 8.104 | 20 | −8.42751 |  | 0.0000 |
| VASP | r2scan+rvv10 | 600 | Li1H1 | 8.014 | 16 | −8.43561 | 0.008 | 0.0000 |
| VASP | r2scan+rvv10 | 600 | Li1H1 | 8.014 | 56 | −8.43626 | −0.307 | 0.0000 |
| VASP | r2scan+rvv10 (spin, 4f in the core) | 500 | Tb1H2 | 11.857 | 10 | −40.22032 |  | 0.0000 |
| VASP | r2scan+rvv10 (spin, 4f in the core) | 600 | Tb1H2 | 11.773 | 16 | −40.27042 | −0.031 | 0.0000 |
| VASP | r2scan+rvv10 (spin, 4f in the core) | 600 | Tb1H2 | 11.772 | 16 | −40.27042 | −0.029 | 0.0000 |
| VASP | r2scan+rvv10 (spin, 4f in the core) | 500 | Tb1H2 | 11.773 | 35 | −40.25922 |  | 0.0000 |
| VASP | r2scan+rvv10 (4f in the core) | 500 | Tb1H2 | 11.773 | 35 | −40.25894 |  | 0.0000 |
| VASP | r2scan+rvv10 (4f in the core) | 600 | Tb1H2 | 11.773 | 120 | −40.26858 | −0.001 | 0.0000 |
